# A shear to the peak of the stress for S2: K2NaCa6Ta6Tl2CuO24

Its self-consistent runs, the preliminary ones and those for corrections included. Energies and band edges depend on the cutoff and k-points, and different programs and functionals share no zero. A gap that is reported also takes in k-points off these meshes
| Program | Functional | Cutoff (eV) | Cell | Å³/atom | k-points | Energy (eV) | Band edges on its mesh (eV) | Pressure (GPa) | Largest force (eV/Å) |
| --- | --- | --- | --- | --- | --- | --- | --- | --- | --- |
| Our DFT code | r2scan+rvv10 | 500 | K2Na1Tl2Ca6Cu1Ta6O24 | 15.820 | 8 | −118383.86861 | 6.4072 9.7567 | −0.005 | 0.0070 |
| Our DFT code | r2scan+rvv10 | 500 | K2Na1Tl2Ca6Cu1Ta6O24 | 15.820 | 22 | −118383.86871 | 6.4050 9.7675 | −0.005 | 0.0069 |
| Our DFT code | r2scan+rvv10 | 500 | K2Na1Tl2Ca6Cu1Ta6O24 | 15.820 | 19 | −118383.86673 | 6.4063 9.7762 | −0.006 | 0.0011 |
| Our DFT code | r2scan+rvv10 | 500 | K2Na1Tl2Ca6Cu1Ta6O24 | 15.978 | 19 | −118383.83144 | 6.2852 9.6575 | −0.807 | 0.0008 |
| Our DFT code | r2scan+rvv10 | 500 | K2Na1Tl2Ca6Cu1Ta6O24 | 15.978 | 19 | −118383.83663 | 6.2801 9.6401 | −0.782 | 0.0019 |
| Our DFT code | r2scan+rvv10 | 500 | K2Na1Tl2Ca6Cu1Ta6O24 | 15.978 | 19 | −118383.84454 | 6.2558 9.6159 | −0.581 | 0.0021 |
| Our DFT code | r2scan+rvv10 | 500 | K2Na1Tl2Ca6Cu1Ta6O24 | 15.820 | 19 | −118383.85644 | 6.3928 9.7704 | 0.026 | 0.0011 |
| Our DFT code | r2scan+rvv10 | 500 | K2Na1Tl2Ca6Cu1Ta6O24 | 15.820 | 19 | −118383.86165 | 6.4061 9.7790 | 0.001 | 0.0008 |
| Our DFT code | r2scan+rvv10 | 500 | K2Na1Tl2Ca6Cu1Ta6O24 | 15.818 | 19 | −118383.86705 | 6.4083 9.7776 | 0.001 | 0.0016 |
| Our DFT code | r2scan+rvv10 | 500 | K2Na1Tl2Ca6Cu1Ta6O24 | 15.811 | 19 | −118383.84168 | 6.4431 9.7770 | −0.043 | 0.0009 |
| Our DFT code | r2scan+rvv10 | 500 | K2Na1Tl2Ca6Cu1Ta6O24 | 15.798 | 19 | −118383.84191 | 6.4547 9.7896 | −0.000 | 0.0016 |
| Our DFT code | r2scan+rvv10 | 500 | K2Na1Tl2Ca6Cu1Ta6O24 | 15.773 | 19 | −118383.77100 | 6.5619 9.7719 | −0.131 | 0.0020 |
| Our DFT code | r2scan+rvv10 | 500 | K2Na1Tl2Ca6Cu1Ta6O24 | 15.733 | 19 | −118383.77384 | 6.6040 9.8070 | −0.030 | 0.0007 |
| Our DFT code | r2scan+rvv10 | 500 | K2Na1Tl2Ca6Cu1Ta6O24 | 15.723 | 19 | −118383.77394 | 6.6143 9.8159 | −0.000 | 0.0009 |
| Our DFT code | r2scan+rvv10 | 500 | K2Na1Tl2Ca6Cu1Ta6O24 | 15.648 | 19 | −118383.68525 | 6.8076 9.8068 | −0.160 | 0.0018 |
| Our DFT code | r2scan+rvv10 | 500 | K2Na1Tl2Ca6Cu1Ta6O24 | 15.598 | 19 | −118383.68703 | 6.8604 9.8547 | −0.008 | 0.0011 |
| Our DFT code | r2scan+rvv10 | 500 | K2Na1Tl2Ca6Cu1Ta6O24 | 15.593 | 19 | −118383.68707 | 6.8670 9.8606 | −0.001 | 0.0011 |
| Our DFT code | r2scan+rvv10 | 500 | K2Na1Tl2Ca6Cu1Ta6O24 | 15.462 | 19 | −118383.53347 | 7.1730 9.9205 | −0.100 | 0.0024 |
| Our DFT code | r2scan+rvv10 | 500 | K2Na1Tl2Ca6Cu1Ta6O24 | 15.436 | 19 | −118383.53321 | 7.1987 9.9446 | 0.004 | 0.0025 |
| Our DFT code | r2scan+rvv10 | 500 | K2Na1Tl2Ca6Cu1Ta6O24 | 15.280 | 19 | −118383.28877 | 7.5540 10.0021 | −0.063 | 0.0007 |
| Our DFT code | r2scan+rvv10 | 500 | K2Na1Tl2Ca6Cu1Ta6O24 | 15.248 | 19 | −118383.29136 | 7.5927 10.0346 | 0.021 | 0.0019 |
| Our DFT code | r2scan+rvv10 | 500 | K2Na1Tl2Ca6Cu1Ta6O24 | 15.252 | 19 | −118383.29195 | 7.5894 10.0316 | 0.003 | 0.0009 |
| Our DFT code | r2scan+rvv10 | 500 | K2Na1Tl2Ca6Cu1Ta6O24 | 15.068 | 19 | −118382.95528 | 7.8409 10.1131 | 0.613 | 0.0007 |
| Our DFT code | r2scan+rvv10 | 500 | K2Na1Tl2Ca6Cu1Ta6O24 | 15.274 | 19 | −118382.99399 | 7.6310 9.8039 | −0.195 | 0.0007 |
| Our DFT code | r2scan+rvv10 | 500 | K2Na1Tl2Ca6Cu1Ta6O24 | 15.226 | 19 | −118382.99652 | 7.6775 9.8663 | −0.014 | 0.0011 |
| Our DFT code | r2scan+rvv10 | 500 | K2Na1Tl2Ca6Cu1Ta6O24 | 15.222 | 19 | −118382.99665 | 7.6819 9.8735 | −0.000 | 0.0005 |
| Our DFT code | r2scan+rvv10 | 500 | K2Na1Tl2Ca6Cu1Ta6O24 | 15.192 | 19 | −118383.22573 | 7.1656 10.1628 | 1.762 | 0.0005 |
| Our DFT code | r2scan+rvv10 | 500 | K2Na1Tl2Ca6Cu1Ta6O24 | 15.538 | 19 | −118383.40639 | 6.8005 9.8822 | 0.228 | 0.0006 |
| Our DFT code | r2scan+rvv10 | 500 | K2Na1Tl2Ca6Cu1Ta6O24 | 15.594 | 19 | −118383.41292 | 6.7376 9.8458 | 0.059 | 0.0012 |
| Our DFT code | r2scan+rvv10 | 500 | K2Na1Tl2Ca6Cu1Ta6O24 | 15.612 | 19 | −118383.41399 | 6.7141 9.8405 | −0.008 | 0.0020 |
| Our DFT code | r2scan+rvv10 | 500 | K2Na1Tl2Ca6Cu1Ta6O24 | 15.611 | 19 | −118383.41419 | 6.7136 9.8446 | −0.004 | 0.0023 |
| Our DFT code | r2scan+rvv10 | 500 | K2Na1Tl2Ca6Cu1Ta6O24 | 15.610 | 19 | −118383.41424 | 6.7145 9.8464 | −0.000 | 0.0005 |
| Our DFT code | r2scan+rvv10 | 500 | K2Na1Tl2Ca6Cu1Ta6O24 | 15.237 | 19 | −118383.15493 | 7.6448 9.9426 | −0.032 | 0.0006 |
| Our DFT code | r2scan+rvv10 | 500 | K2Na1Tl2Ca6Cu1Ta6O24 | 15.222 | 19 | −118383.15519 | 7.6601 9.9618 | 0.016 | 0.0021 |
| Our DFT code | r2scan+rvv10 | 500 | K2Na1Tl2Ca6Cu1Ta6O24 | 15.226 | 19 | −118383.15524 | 7.6555 9.9562 | 0.001 | 0.0013 |
| Our DFT code | r2scan+rvv10 | 500 | K2Na1Tl2Ca6Cu1Ta6O24 | 15.207 | 19 | −118382.81733 | 7.7027 9.8262 | 0.118 | 0.0022 |
| Our DFT code | r2scan+rvv10 | 500 | K2Na1Tl2Ca6Cu1Ta6O24 | 15.239 | 19 | −118383.24449 | 7.1561 10.1227 | 1.508 | 0.0011 |
| Our DFT code | r2scan+rvv10 | 500 | K2Na1Tl2Ca6Cu1Ta6O24 | 15.631 | 19 | −118383.36348 | 6.7409 9.7575 | −0.033 | 0.0015 |
| Our DFT code | r2scan+rvv10 | 500 | K2Na1Tl2Ca6Cu1Ta6O24 | 15.601 | 19 | −118383.37463 | 6.7793 9.7970 | 0.006 | 0.0015 |
| Our DFT code | r2scan+rvv10 | 500 | K2Na1Tl2Ca6Cu1Ta6O24 | 15.603 | 19 | −118383.37479 | 6.7792 9.7925 | −0.007 | 0.0019 |
| Our DFT code | r2scan+rvv10 | 500 | K2Na1Tl2Ca6Cu1Ta6O24 | 15.602 | 19 | −118383.37482 | 6.7806 9.7932 | 0.001 | 0.0009 |
| Our DFT code | r2scan+rvv10 | 500 | K2Na1Tl2Ca6Cu1Ta6O24 | 15.224 | 19 | −118383.07877 | 7.6704 9.9123 | −0.006 | 0.0019 |
| Our DFT code | r2scan+rvv10 | 500 | K2Na1Tl2Ca6Cu1Ta6O24 | 15.219 | 19 | −118382.90909 | 7.6904 9.8406 | 0.026 | 0.0012 |
| Our DFT code | r2scan+rvv10 | 500 | K2Na1Tl2Ca6Cu1Ta6O24 | 15.226 | 19 | −118382.90912 | 7.6850 9.8356 | 0.001 | 0.0023 |
